# Charges and bonding: SiMo3H22, polymorph S4

Calculated with VASP (r²SCAN+rVV10 and r²SCAN).

The nominal charges in SiMo3H22 are Si +4, Mo +6 and H -1.

Charges and bonding of SiMo3H22 in polymorph S4
Structure: S4 (P1), 52 atoms
Method: Bader basins of the density in r²SCAN with rVV10, by critic2

Bader charges (e) and basin volumes (Å³), as each element's mean (± is the change with lighter settings, and at least 0.01)
Si: +0.98 ± 0.01, nominal charge +4, volume 13.6
Mo: +0.54 ± 0.01, nominal charge +6, volume 14.0, sites from +0.43 to +0.71
H: -0.12 ± 0.01, nominal charge -1, volume 10.3, sites from -0.62 to +0.02
Nominal charges are assumed with the formula, for every polymorph alike, and need not be this structure's oxidation states

Hirshfeld charges (e), as each element's mean
Si +0.02, Mo +0.15, H -0.02

Least density on the line between neighbours (e/Å³), as a mean, with their mean distance and the ELF there
H–H: 1.85 at 0.74 Å, ELF 1.00
Si–H: 0.73 at 1.55 Å, ELF 0.93
Si–Mo: 0.47 at 2.49 Å, ELF 0.47
Mo–H: 0.40 at 2.01 Å, ELF 0.24
Mo–Mo: 0.32 at 2.87 Å, ELF 0.33
Only the outer shell of Si counts in this ELF, which raises it beside that element even where a bond is ionic. A high value there doesn't show covalent bonding.

Range of the smooth density's electrostatic energy at the nuclei, among each element's sites (eV; not core levels: no exchange, correlation or one-centre terms)
Si 0.00, Mo 0.53, H 1.64

Wall time and hardware
Rough PBE steps, only to start the orbitals (for the charges), in VASP at 600 eV, 52 atoms of S4 (P1), 39 k-points, 116 bands: 438 s on 16 CPU cores (AMD EPYC)
r²SCAN+rVV10, self-consistent (for the charges), in VASP at 600 eV, 52 atoms of S4 (P1), 39 k-points, 116 bands: 1290 s on 16 CPU cores (AMD EPYC)
r²SCAN+rVV10, ELF of converged orbitals (for the charges), in VASP at 600 eV, 52 atoms of S4 (P1), 39 k-points, 116 bands: 14 s on 16 CPU cores (AMD EPYC)
Rough PBE steps, only to start the orbitals (for the charges' error bars), in VASP at 500 eV, 52 atoms of S4 (P1), 21 k-points, 115 bands: 208 s on 16 CPU cores (AMD EPYC)
r²SCAN, self-consistent (for the charges' error bars), in VASP at 500 eV, 52 atoms of S4 (P1), 21 k-points, 115 bands: 727 s on 16 CPU cores (AMD EPYC)
Bader basins in critic2, 52 atoms of S4 (P1), grid 48×80×576: 7.0 s with 16 CPU threads (AMD EPYC)
Hirshfeld charges in critic2, 52 atoms of S4 (P1), grid 48×80×576: 14.9 s with 16 CPU threads (AMD EPYC)
